# The defects' optical transitions: Cs2SrRhCl7, polymorph S1

The nominal charges in Cs2SrRhCl7 are Cs +1, Sr +2, Rh +3 and Cl -1.

Light moves an electron faster than the atoms can follow. So a defect absorbs at its level's distance from a band plus the energy by which its new charge then relaxes, and emits at that distance less the relaxation of its old one. Each of those relaxation energies needs one charge calculated with the atoms where the other charge had left them.

The supercell of 66 atoms, the settings of VASP's r²SCAN+rVV10, the formation energy and the crystal's chemical potentials are those of the native point defects. There the perfect cell's energy was −902.5131 eV, and HSE06's band edges gave E_v = −0.342 eV and a gap of 3.37 eV.

In such a cell the atoms screen the old charge q′, and only the electrons screen the new one, q. A unit charge's images cost 0.5178 eV with the electronic permittivity (as DFT gave it for the dielectric response, with principal values of 2.92, 3.07 and 3.11) and 0.1247 eV with the static one, so the relaxed atoms hold a charge p = −q′(1 − 0.1247/0.5178). After Gake, Kumagai, Freysoldt and Oba, the correction is then the old charge's own, less 0.5178(q′ + p)², plus 0.5178(q + p)², less (q + p)C + (q − q′)C′. C is the constant by which the sudden change of potential at the far atoms differs from a point charge's, and C′ is the old charge's such constant, from its table. That point charge is put on the atom with the largest share of the orbital, if that is over a quarter, and otherwise on the defect. A transition's error bar has those two constants' scatter and the two states' change with k. Levels in the gap were taken with common defects first. The list needn't be complete, and some of its defects may be rare.

## The Cl interstitial (0/−1)

Among the native defects, the two relaxed states gave these values.

| State | E_defect − E_perfect (eV) | Far atoms' constant (V) | E_corr (eV) | E_f against the pure elements, at E_F = 0 (eV) |
|---|---|---|---|---|
| Cl interstitial at 0 | −5.406 | 0.000 | 0.000 | 0.54 |
| Cl interstitial at −1 | −4.968 | −0.119 | 0.005 | 1.33 |

At charge 0, with the atoms of charge −1, VASP ended with these iterations and levels, in eV.

```
       N       E                     dE             d eps       ncg     rms          rms(c)
...
DAV:  16    -0.908073707416E+03    0.68562E-02   -0.37986E-02  1215   0.365E-01    0.777E-01
DAV:  17    -0.908075881273E+03   -0.21739E-02   -0.30102E-02  1185   0.306E-01    0.109E+00
DAV:  18    -0.908074576150E+03    0.13051E-02   -0.36206E-02  1290   0.237E-01    0.709E-01
DAV:  19    -0.908074932166E+03   -0.35602E-03   -0.18159E-02  1185   0.200E-01    0.510E-01
DAV:  20    -0.908074834668E+03    0.97498E-04   -0.16806E-03  1065   0.975E-02    0.334E-01
DAV:  21    -0.908074903202E+03   -0.68534E-04   -0.72846E-04   795   0.628E-02
   1 F= -.90807490E+03 E0= -.90806939E+03  d E =-.110341E-01  mag=     1.0000

  free  energy   TOTEN  =      -908.07490320 eV
  energy  without entropy=     -908.06386911  energy(sigma->0) =     -908.06938616

 spin component 1
 k-point     1 :       0.2300   -0.2300   -0.2500
  band No.  band energies     occupation
    257       0.3659      1.00000
    258       0.3779      1.00000
    259       0.3851      1.00000
    260       0.3938      1.00000
    261       0.4121      1.00000
    262       0.4348      1.00000
    263       2.6092      0.00000
    264       2.6212      0.00000
    265       2.7044      0.00000
    266       2.8350      0.00000
    267       2.8796      0.00000
    268       2.9114      0.00000
 spin component 2
 k-point     1 :       0.2300   -0.2300   -0.2500
  band No.  band energies     occupation
    256       0.4242      1.00000
    257       0.4261      1.00000
    258       0.4303      1.00000
    259       0.4485      1.00000
    260       0.4723      0.99969
    261       0.5176      0.58662
    262       0.5238      0.41370
    263       2.6345      0.00000
    264       2.6440      0.00000
    265       2.7681      0.00000
    266       2.8792      0.00000
    267       2.9053      0.00000
```

This single point took 2 min of wall time on 60 CPU cores. Its potentials at the atoms were these, and are compared with those of the old charge's relaxed cell. Its atoms are Cl 1 to 43, Sr 44 to 49, Rh 50 to 55 and Cs 56 to 67.

```
       1 -96.6710       2 -97.0251       3 -97.1490       4 -97.0847       5 -97.0876
       6 -96.6858       7 -96.9817       8 -97.0706       9 -97.0775      10 -95.6367
      11 -96.9573      12 -96.9763      13 -95.9964      14 -97.2068      15 -96.6581
      16 -97.0894      17 -97.1939      18 -97.0505      19 -97.0169      20 -96.6448
      21 -97.0738      22 -97.0921      23 -97.0448      24 -95.9627      25 -97.0859
      26 -97.0175      27 -95.7792      28 -97.1886      29 -96.6919      30 -97.0302
      31 -97.2110      32 -96.9723      33 -97.0271      34 -96.6859      35 -97.0656
      36 -96.9948      37 -96.9428      38 -95.9228      39 -97.0917      40 -97.0759
      41 -95.7544      42 -97.1673      43 -95.6331      44 -43.3390      45 -43.4528
      46 -43.4007      47 -43.3935      48 -43.4676      49 -43.2663      50 -76.8996
      51 -76.9344      52 -76.8509      53 -76.8357      54 -76.9628      55 -76.9146
      56 -53.7094      57 -53.6922      58 -53.9328      59 -53.8836      60 -53.7561
      61 -53.7537      62 -53.9852      63 -54.0139      64 -53.6748      65 -53.6944
      66 -53.9181      67 -53.9261
```

Here p = 0.759, and C = 0.202 V with a scatter of 0.148 V, so the correction is 0.005 − 0.5178 × (−0.241)² + 0.5178 × (0.759)² − (0.759)(0.202) − (+1)(−0.119) = +0.240 eV. Charge 0 then relaxes by (−908.0694 + (0.240)) − (−907.9193 + (0.000)) = 0.09 eV. At these atoms the hole is spread widely enough to count as a band's, so the defect's own relaxation energy may be larger than this.

At charge −1, with the atoms of charge 0, VASP ended with these iterations and levels, in eV.

```
       N       E                     dE             d eps       ncg     rms          rms(c)
...
DAV:   3    -0.906777310055E+03    0.23833E-01   -0.41840E-01   568   0.206E+00    0.281E+00
DAV:   4    -0.906761433965E+03    0.15876E-01   -0.11920E-01   624   0.933E-01    0.499E-01
DAV:   5    -0.906762144272E+03   -0.71031E-03   -0.17664E-02   632   0.238E-01    0.401E-01
DAV:   6    -0.906761864252E+03    0.28002E-03   -0.34228E-03   616   0.109E-01    0.208E-01
DAV:   7    -0.906761793658E+03    0.70594E-04   -0.14139E-03   512   0.889E-02    0.618E-02
DAV:   8    -0.906761814487E+03   -0.20829E-04   -0.21562E-04   320   0.444E-02
   1 F= -.90676181E+03 E0= -.90676181E+03  d E =-.119942E-34

  free  energy   TOTEN  =      -906.76181449 eV
  energy  without entropy=     -906.76181449  energy(sigma->0) =     -906.76181449

 k-point     1 :       0.2300   -0.2300   -0.2500
  band No.  band energies     occupation
    257       0.7054      2.00000
    258       0.8527      2.00000
    259       0.9161      2.00000
    260       0.9814      2.00000
    261       1.0250      2.00000
    262       1.7084      2.00000
    263       2.6446      0.00000
    264       2.7464      0.00000
    265       2.8469      0.00000
    266       2.9432      0.00000
    267       2.9731      0.00000
    268       3.0023      0.00000
```

This single point took 2 min of wall time on 16 CPU cores. Its potentials at the atoms were these, and are compared with those of the old charge's relaxed cell. Its atoms are Cl 1 to 43, Sr 44 to 49, Rh 50 to 55 and Cs 56 to 67.

```
       1 -96.7258       2 -97.0234       3 -97.1623       4 -96.4478       5 -97.1137
       6 -96.2961       7 -96.5550       8 -96.6918       9 -97.1890      10 -95.7440
      11 -97.0567      12 -96.2484      13 -96.4082      14 -96.7247      15 -96.8119
      16 -97.2561      17 -97.4703      18 -97.0939      19 -97.1894      20 -96.7338
      21 -96.8450      22 -97.0756      23 -97.1387      24 -96.2032      25 -97.2407
      26 -97.0337      27 -96.0128      28 -97.2930      29 -96.5279      30 -97.0064
      31 -97.0855      32 -96.9093      33 -96.9079      34 -96.7105      35 -97.0253
      36 -96.7487      37 -96.9051      38 -96.3361      39 -96.9762      40 -97.0263
      41 -95.5221      42 -97.2489      43 -94.4918      44 -43.1829      45 -43.2997
      46 -43.6249      47 -43.5964      48 -43.5712      49 -43.0117      50 -76.7340
      51 -76.0858      52 -76.8647      53 -76.6740      54 -76.5814      55 -76.6077
      56 -53.6683      57 -53.6475      58 -53.7921      59 -53.9623      60 -53.9108
      61 -53.9038      62 -54.3041      63 -54.3685      64 -53.6159      65 -53.6424
      66 -53.8030      67 -54.1495
```

Here p = 0.000, and C = −0.055 V with a scatter of 0.107 V, so the correction is 0.000 − 0.5178 × (0.000)² + 0.5178 × (−1.000)² − (−1.000)(−0.055) − (−1)(0.000) = +0.462 eV. Charge −1 then relaxes by (−906.7618 + (0.462)) − (−907.4812 + (0.005)) = 1.18 eV.

One of the two relaxation energies, before or after its correction, is next to nothing or negative, so no band's shape is worked out.

## The Sr-on-Cs antisite (+1/0)

Among the native defects, the two relaxed states gave these values.

| State | E_defect − E_perfect (eV) | Far atoms' constant (V) | E_corr (eV) | E_f against the pure elements, at E_F = 0 (eV) |
|---|---|---|---|---|
| Sr-on-Cs antisite at +1 | 6.140 | −0.009 | 0.134 | −3.80 |
| Sr-on-Cs antisite at 0 | 8.690 | 0.000 | 0.000 | −1.04 |

At charge +1, with the atoms of charge 0, VASP ended with these iterations and levels, in eV.

```
       N       E                     dE             d eps       ncg     rms          rms(c)
...
DAV:   9    -0.895524293014E+03    0.14081E-02   -0.37039E-03   560   0.113E-01    0.341E-01
DAV:  10    -0.895523221507E+03    0.10715E-02   -0.16653E-03   560   0.130E-01    0.251E-01
DAV:  11    -0.895522852874E+03    0.36863E-03   -0.73385E-04   488   0.703E-02    0.223E-01
DAV:  12    -0.895522377735E+03    0.47514E-03   -0.53939E-04   488   0.828E-02    0.178E-01
DAV:  13    -0.895522060921E+03    0.31681E-03   -0.46346E-04   440   0.757E-02    0.142E-01
DAV:  14    -0.895521999291E+03    0.61630E-04   -0.30621E-04   384   0.343E-02
   1 F= -.89552200E+03 E0= -.89552200E+03  d E =-.332959E-25

  free  energy   TOTEN  =      -895.52199929 eV
  energy  without entropy=     -895.52199929  energy(sigma->0) =     -895.52199929

 k-point     1 :       0.2300   -0.2300   -0.2500
  band No.  band energies     occupation
    253       0.5636      2.00000
    254       0.5832      2.00000
    255       0.5976      2.00000
    256       0.6692      2.00000
    257       0.7082      2.00000
    258       0.7150      2.00000
    259       1.2196      0.00000
    260       2.1064      0.00000
    261       2.8095      0.00000
    262       2.8435      0.00000
    263       2.8819      0.00000
    264       2.9452      0.00000
```

This single point took 2 min of wall time on 16 CPU cores. Its potentials at the atoms were these, and are compared with those of the old charge's relaxed cell. Its atoms are Cl 1 to 42, Sr 43 to 49, Rh 50 to 55 and Cs 56 to 66.

```
       1 -96.8354       2 -96.9194       3 -97.1267       4 -97.9055       5 -96.7931
       6 -97.5574       7 -97.5423       8 -97.9086       9 -96.8229      10 -96.1017
      11 -96.8709      12 -97.5641      13 -95.9277      14 -97.9208      15 -96.4343
      16 -96.7826      17 -96.9066      18 -97.0515      19 -96.7274      20 -96.9461
      21 -97.4747      22 -96.9439      23 -96.8365      24 -96.1105      25 -96.7416
      26 -97.3032      27 -96.0243      28 -97.1575      29 -97.0552      30 -96.8843
      31 -97.1635      32 -96.9020      33 -96.9992      34 -96.4504      35 -96.8432
      36 -97.0710      37 -96.8668      38 -95.9014      39 -96.9580      40 -96.8960
      41 -96.2565      42 -96.9353      43 -43.3182      44 -43.7084      45 -44.5294
      46 -43.1880      47 -43.2286      48 -43.2623      49 -43.5603      50 -76.5663
      51 -77.5176      52 -76.4323      53 -76.7826      54 -76.6625      55 -76.5325
      56 -53.8887      57 -54.3244      58 -54.0044      59 -53.6665      60 -53.5168
      61 -53.9500      62 -53.9896      63 -53.9393      64 -53.7531      65 -54.2782
      66 -53.9557
```

Here p = 0.000, and C = 0.038 V with a scatter of 0.054 V, so the correction is 0.000 − 0.5178 × (0.000)² + 0.5178 × (1.000)² − (1.000)(0.038) − (+1)(0.000) = +0.480 eV. Charge +1 then relaxes by (−895.5220 + (0.480)) − (−896.3727 + (0.134)) = 1.20 eV.

At charge 0, with the atoms of charge +1, VASP ended with these iterations and levels, in eV.

```
       N       E                     dE             d eps       ncg     rms          rms(c)
...
DAV:  15    -0.893631141695E+03   -0.12322E-02   -0.79802E-03  1200   0.200E-01    0.193E+00
DAV:  16    -0.893629027421E+03    0.21143E-02   -0.89836E-03  1275   0.173E-01    0.628E-01
DAV:  17    -0.893631277302E+03   -0.22499E-02   -0.22707E-02  1260   0.223E-01    0.135E+00
DAV:  18    -0.893630031836E+03    0.12455E-02   -0.50195E-03  1170   0.152E-01    0.544E-01
DAV:  19    -0.893630211089E+03   -0.17925E-03   -0.16568E-03  1080   0.659E-02    0.227E-01
DAV:  20    -0.893630253478E+03   -0.42389E-04   -0.32849E-04   720   0.365E-02
   1 F= -.89363025E+03 E0= -.89362493E+03  d E =-.106501E-01  mag=     1.0000

  free  energy   TOTEN  =      -893.63025348 eV
  energy  without entropy=     -893.61960339  energy(sigma->0) =     -893.62492843

 spin component 1
 k-point     1 :       0.2300   -0.2300   -0.2500
  band No.  band energies     occupation
    254       0.6361      1.00000
    255       0.6416      1.00000
    256       0.6658      1.00000
    257       0.7285      1.00000
    258       0.7416      1.00000
    259       2.7929      0.64607
    260       2.8036      0.35039
    261       2.8363      0.00355
    262       3.0085      0.00000
    263       3.0597      0.00000
    264       3.0794      0.00000
    265       3.1304      0.00000
 spin component 2
 k-point     1 :       0.2300   -0.2300   -0.2500
  band No.  band energies     occupation
    253       0.6580      1.00000
    254       0.6721      1.00000
    255       0.6786      1.00000
    256       0.7090      1.00000
    257       0.7576      1.00000
    258       0.7702      1.00000
    259       2.9559      0.00000
    260       3.0119      0.00000
    261       3.0285      0.00000
    262       3.1146      0.00000
    263       3.1860      0.00000
    264       3.2348      0.00000
```

This single point took 2 min of wall time on 60 CPU cores. Its potentials at the atoms were these, and are compared with those of the old charge's relaxed cell. Its atoms are Cl 1 to 42, Sr 43 to 49, Rh 50 to 55 and Cs 56 to 66.

```
       1 -96.8830       2 -96.9496       3 -97.2017       4 -97.0650       5 -96.9507
       6 -96.9017       7 -96.8156       8 -97.0386       9 -96.8744      10 -96.2355
      11 -96.9325      12 -96.8878      13 -96.2352      14 -97.2703      15 -96.5241
      16 -96.8766      17 -97.1175      18 -96.8740      19 -96.8585      20 -96.9054
      21 -96.9957      22 -96.8651      23 -96.8871      24 -96.2707      25 -96.8800
      26 -97.0214      27 -96.2315      28 -97.2515      29 -96.8866      30 -96.8895
      31 -97.2205      32 -96.8839      33 -96.9229      34 -96.5284      35 -96.8632
      36 -96.8702      37 -96.9064      38 -96.2365      39 -96.9446      40 -96.8649
      41 -96.2699      42 -97.1132      43 -43.5365      44 -43.4826      45 -44.4719
      46 -43.4770      47 -43.4877      48 -43.4960      49 -43.4689      50 -76.3655
      51 -76.3693      52 -76.3709      53 -76.3901      54 -76.3951      55 -76.3691
      56 -53.6969      57 -54.2543      58 -54.0607      59 -53.8271      60 -53.6619
      61 -54.2041      62 -54.2703      63 -53.8311      64 -53.6462      65 -54.1981
      66 -54.2252
```

Here p = −0.759, and C = −0.173 V with a scatter of 0.107 V, so the correction is 0.134 − 0.5178 × (0.241)² + 0.5178 × (−0.759)² − (−0.759)(−0.173) − (−1)(−0.009) = +0.262 eV. Charge 0 then relaxes by (−893.6249 + (0.262)) − (−893.8232 + (0.000)) = 0.46 eV. At these atoms the electron is spread widely enough to count as a band's, so the defect's own relaxation energy may be larger than this.

The level is the difference of the two formation energies, −1.04 − (−3.80) = 2.76 eV above the valence band. At charge 0 the electron is on a host Rh 3.8 Å away. A carrier spread out at the other charge's atoms, so the marked energies may be only bounds, with no band shape.

| The carrier comes from or goes to the | Zero-phonon line (eV) | Absorption (eV) | Emission (eV) | Width at 300 K (eV) |
|---|---|---|---|---|
| conduction band | 3.37 − 2.76 = 0.61 | 0.61 + 1.20 = 1.81 ± 0.07 | 0.61 − 0.46 = 0.15 ± 0.14 or less |  |
| valence band | 2.76 | 2.76 + 0.46 = 3.22 ± 0.14 or more | 2.76 − 1.20 = 1.56 ± 0.07 |  |

## The Sr-on-Cs antisite (0/−1)

Among the native defects, the two relaxed states gave these values.

| State | E_defect − E_perfect (eV) | Far atoms' constant (V) | E_corr (eV) | E_f against the pure elements, at E_F = 0 (eV) |
|---|---|---|---|---|
| Sr-on-Cs antisite at 0 | 8.690 | 0.000 | 0.000 | −1.04 |
| Sr-on-Cs antisite at −1 | 11.256 | −0.079 | 0.046 | 1.91 |

At charge 0, with the atoms of charge −1, VASP ended with these iterations and levels, in eV.

```
       N       E                     dE             d eps       ncg     rms          rms(c)
...
DAV:  14    -0.893299144870E+03    0.51399E-02   -0.10383E-01  1230   0.506E-01    0.154E+00
DAV:  15    -0.893304464722E+03   -0.53199E-02   -0.11579E-02  1200   0.187E-01    0.113E+00
DAV:  16    -0.893306179109E+03   -0.17144E-02   -0.41167E-02  1350   0.261E-01    0.993E-01
DAV:  17    -0.893305592278E+03    0.58683E-03   -0.12851E-02  1230   0.158E-01    0.189E-01
DAV:  18    -0.893305982970E+03   -0.39069E-03   -0.11390E-03  1080   0.674E-02    0.727E-02
DAV:  19    -0.893305893449E+03    0.89521E-04   -0.21352E-04   735   0.461E-02
   1 F= -.89330589E+03 E0= -.89330589E+03  d E =-.153566E-05  mag=     1.0000

  free  energy   TOTEN  =      -893.30589345 eV
  energy  without entropy=     -893.30589191  energy(sigma->0) =     -893.30589268

 spin component 1
 k-point     1 :       0.2300   -0.2300   -0.2500
  band No.  band energies     occupation
    254       0.5398      1.00000
    255       0.5521      1.00000
    256       0.5644      1.00000
    257       0.5898      1.00000
    258       0.6179      1.00000
    259       1.7050      0.99999
    260       1.8244      0.00001
    261       2.6148      0.00000
    262       2.6832      0.00000
    263       2.9176      0.00000
    264       2.9306      0.00000
    265       2.9713      0.00000
 spin component 2
 k-point     1 :       0.2300   -0.2300   -0.2500
  band No.  band energies     occupation
    253       0.5417      1.00000
    254       0.5563      1.00000
    255       0.5652      1.00000
    256       0.5756      1.00000
    257       0.6201      1.00000
    258       0.6282      1.00000
    259       2.4766      0.00000
    260       2.6447      0.00000
    261       2.7823      0.00000
    262       2.9102      0.00000
    263       2.9618      0.00000
    264       2.9905      0.00000
```

This single point took 2 min of wall time on 60 CPU cores. Its potentials at the atoms were these, and are compared with those of the old charge's relaxed cell. Its atoms are Cl 1 to 42, Sr 43 to 49, Rh 50 to 55 and Cs 56 to 66.

```
       1 -97.1099       2 -96.9545       3 -97.3192       4 -97.2408       5 -97.2047
       6 -97.1571       7 -96.7586       8 -97.1448       9 -96.6410      10 -96.1045
      11 -97.0965      12 -97.1292      13 -96.0304      14 -97.4622      15 -96.5394
      16 -96.9836      17 -96.9848      18 -96.9951      19 -96.8588      20 -96.9191
      21 -97.0179      22 -96.9388      23 -96.9681      24 -96.1385      25 -96.9016
      26 -97.0947      27 -96.0706      28 -97.1816      29 -96.7812      30 -96.9307
      31 -97.0894      32 -96.9620      33 -97.0387      34 -96.5466      35 -96.9542
      36 -96.9815      37 -96.9680      38 -95.9840      39 -97.0438      40 -96.9052
      41 -96.0650      42 -96.9928      43 -43.4877      44 -43.4394      45 -44.4932
      46 -43.4190      47 -43.2816      48 -43.2738      49 -43.4004      50 -76.2329
      51 -76.4390      52 -76.5400      53 -76.6837      54 -76.6240      55 -76.5648
      56 -53.8786      57 -54.2921      58 -54.0900      59 -53.8453      60 -53.7645
      61 -54.0444      62 -54.1682      63 -53.8947      64 -53.6722      65 -54.1632
      66 -54.1061
```

Here p = 0.759, and C = 0.148 V with a scatter of 0.222 V, so the correction is 0.046 − 0.5178 × (−0.241)² + 0.5178 × (0.759)² − (0.759)(0.148) − (+1)(−0.079) = +0.280 eV. Charge 0 then relaxes by (−893.3059 + (0.280)) − (−893.8232 + (0.000)) = 0.80 eV.

At charge −1, with the atoms of charge 0, VASP ended with these iterations and levels, in eV.

```
       N       E                     dE             d eps       ncg     rms          rms(c)
...
DAV:  14    -0.891049731736E+03    0.34623E-03   -0.16393E-01  1230   0.732E-01    0.166E+00
DAV:  15    -0.891048983261E+03    0.74848E-03   -0.72589E-02  1260   0.527E-01    0.831E-01
DAV:  16    -0.891049317323E+03   -0.33406E-03   -0.26990E-02  1230   0.353E-01    0.823E-01
DAV:  17    -0.891048906283E+03    0.41104E-03   -0.67593E-03  1200   0.179E-01    0.436E-01
DAV:  18    -0.891048799790E+03    0.10649E-03   -0.39459E-03  1185   0.129E-01    0.203E-01
DAV:  19    -0.891048757779E+03    0.42012E-04   -0.91207E-04   915   0.657E-02
   1 F= -.89104876E+03 E0= -.89104337E+03  d E =-.107768E-01  mag=     2.0000

  free  energy   TOTEN  =      -891.04875778 eV
  energy  without entropy=     -891.03798093  energy(sigma->0) =     -891.04336936

 spin component 1
 k-point     1 :       0.2300   -0.2300   -0.2500
  band No.  band energies     occupation
    255       0.8090      1.00000
    256       0.8621      1.00000
    257       1.0881      1.00000
    258       1.0970      1.00000
    259       2.2081      1.00000
    260       2.8374      0.61913
    261       2.8460      0.38087
    262       2.9313      0.00000
    263       3.0182      0.00000
    264       3.0867      0.00000
    265       3.1088      0.00000
    266       3.1665      0.00000
 spin component 2
 k-point     1 :       0.2300   -0.2300   -0.2500
  band No.  band energies     occupation
    253       0.7211      1.00000
    254       0.7347      1.00000
    255       0.8514      1.00000
    256       1.2142      1.00000
    257       1.3177      1.00000
    258       1.3274      1.00000
    259       3.0407      0.00000
    260       3.0716      0.00000
    261       3.1121      0.00000
    262       3.1929      0.00000
    263       3.2709      0.00000
    264       3.3305      0.00000
```

This single point took 2 min of wall time on 60 CPU cores. Its potentials at the atoms were these, and are compared with those of the old charge's relaxed cell. Its atoms are Cl 1 to 42, Sr 43 to 49, Rh 50 to 55 and Cs 56 to 66.

```
       1 -96.7743       2 -96.8369       3 -97.1877       4 -96.4968       5 -96.7804
       6 -96.6698       7 -96.7306       8 -97.0973       9 -96.8777      10 -96.2785
      11 -96.8688      12 -96.1205      13 -96.2754      14 -97.1667      15 -96.5446
      16 -96.8702      17 -97.1454      18 -96.9300      19 -96.8348      20 -96.7958
      21 -97.1964      22 -96.9217      23 -96.8774      24 -96.3269      25 -96.8581
      26 -97.1249      27 -96.2627      28 -97.1172      29 -96.8789      30 -96.8459
      31 -97.2041      32 -96.9486      33 -96.9270      34 -96.5639      35 -96.9383
      36 -96.9700      37 -96.7797      38 -96.2782      39 -96.8622      40 -96.9793
      41 -96.3588      42 -97.1213      43 -43.4613      44 -43.5185      45 -44.2545
      46 -43.4578      47 -43.4926      48 -43.5045      49 -43.4299      50 -76.2683
      51 -75.2236      52 -76.2811      53 -76.3249      54 -76.2956      55 -76.4382
      56 -53.7706      57 -54.2693      58 -54.0842      59 -53.9137      60 -53.7490
      61 -54.2641      62 -54.2995      63 -53.9224      64 -53.7339      65 -54.2851
      66 -54.2804
```

Here p = 0.000, and C = −0.187 V with a scatter of 0.144 V, so the correction is 0.000 − 0.5178 × (0.000)² + 0.5178 × (−1.000)² − (−1.000)(−0.187) − (−1)(0.000) = +0.331 eV. Charge −1 then relaxes by (−891.0434 + (0.331)) − (−891.2573 + (0.046)) = 0.50 eV. At these atoms the electron is spread widely enough to count as a band's, so the defect's own relaxation energy may be larger than this.

The level is the difference of the two formation energies, 1.91 − (−1.04) = 2.95 eV above the valence band. At charge 0 the electron is on a host Rh 3.8 Å away. At charge −1 an electron is on a host Rh 4.1 Å away. A carrier spread out at the other charge's atoms, so the marked energies may be only bounds, with no band shape.

| The carrier comes from or goes to the | Zero-phonon line (eV) | Absorption (eV) | Emission (eV) | Width at 300 K (eV) |
|---|---|---|---|---|
| conduction band | 3.37 − 2.95 = 0.42 | 0.42 + 0.80 = 1.22 ± 0.28 | 0.42 − 0.50 = −0.08 ± 0.15 or less (so no light) |  |
| valence band | 2.95 | 2.95 + 0.50 = 3.45 ± 0.15 or more | 2.95 − 0.80 = 2.16 ± 0.28 |  |

## Limits

Only two points fix each parabola, so a large change of structure is described roughly. No transition's strength was calculated, nor the rate at which it would pass without light, so these are where bands would lie and not how bright they would be. An absorption above the gap would be hidden by the crystal's own. The error bars leave out the cell's size and the functional. The Cl vacancy (+1/0) and Cl vacancy (0/−1) are left out, as the orbital that would be filled or emptied is centred far from the defect.
